# Phonons of Cu in DFT: La2GaCu10Si5Sb6

Calculated with VASP (r²SCAN+rVV10) and phonopy.

## The displacements

| Run | Atom | Displacement (Å) | Energy above the undisplaced cell (meV) | Restoring force over displacement (eV/Å²) | Electronic steps |
| --- | --- | --- | --- | --- | --- |
| 1 | Cu 1 | 0.0000 0.0141 0.0141 | 1.58 | 7.951 | 13 |
| 2 | Cu 1 | 0.0000 −0.0141 −0.0141 | 1.59 | 7.951 | 13 |

## The run that the report quotes

```
DAV:   7    -0.284762680151E+03   -0.50650E-04   -0.25358E-04 12124   0.151E-01    0.307E-01
DAV:   8    -0.284762714338E+03   -0.34187E-04   -0.26002E-04 11364   0.131E-01    0.179E-01
DAV:   9    -0.284762711780E+03    0.25571E-05   -0.14607E-04 11484   0.113E-01    0.107E-01
DAV:  10    -0.284762710145E+03    0.16352E-05   -0.59503E-05 11156   0.650E-02    0.612E-02
DAV:  11    -0.284762707949E+03    0.21965E-05   -0.24724E-05 13476   0.451E-02    0.223E-02
DAV:  12    -0.284762708039E+03   -0.90331E-07   -0.81114E-06 10332   0.241E-02    0.936E-03
DAV:  13    -0.284762707640E+03    0.39870E-06   -0.11532E-06  5356   0.103E-02
   1 F= -.28476271E+03 E0= -.28474218E+03  d E =-.410456E-01
```

```
  FREE ENERGIE OF THE ION-ELECTRON SYSTEM (eV)
  ---------------------------------------------------
  free  energy   TOTEN  =      -284.76270764 eV

  energy  without entropy=     -284.72166208  energy(sigma->0) =     -284.74218486
 POSITION                                       TOTAL-FORCE (eV/Angst)
 -----------------------------------------------------------------------------------
      0.00000      0.01414      0.01414         0.000000     -0.112448     -0.112448
      0.00000      1.78037      1.78037         0.000000      0.031162      0.031162
      0.00000      3.56073      3.56073         0.000000      0.027962      0.027962
      1.78037      0.00000      1.78037         0.016095     -0.001357      0.014137
      1.78037      1.78037      3.56073         0.000088      0.001548      0.001394
      1.78037      3.56073      5.34110        -0.015252      0.013516     -0.001123
      3.56073      0.00000      3.56073         0.015252     -0.001123      0.013516
      3.56073      1.78037      5.34110        -0.016095      0.014137     -0.001357
      3.56073      3.56073      7.12146        -0.000088      0.001394      0.001548
      1.78037      1.78037      0.00000         0.016095      0.014137     -0.001357
      1.78037      3.56073      1.78037         0.000088      0.001394      0.001548
      1.78037      5.34110      3.56073        -0.015252     -0.001123      0.013516
      3.56073      1.78037      1.78037         0.000863      0.000629      0.000629
      3.56073      3.56073      3.56073        -0.000992      0.000450      0.000450
      3.56073      5.34110      5.34110        -0.000137     -0.000724     -0.000724
      5.34110      1.78037      3.56073         0.000000     -0.001904     -0.001772
      5.34110      3.56073      5.34110         0.000000      0.000625     -0.000744
      5.34110      5.34110      7.12146         0.000000     -0.000711      0.000888
      3.56073      3.56073      0.00000         0.015252      0.013516     -0.001123
      3.56073      5.34110      1.78037        -0.016095     -0.001357      0.014137
      3.56073      7.12146      3.56073        -0.000088      0.001548      0.001394
      5.34110      3.56073      1.78037         0.000000     -0.001772     -0.001904
      5.34110      5.34110      3.56073         0.000000     -0.000744      0.000625
      5.34110      7.12146      5.34110         0.000000      0.000888     -0.000711
      7.12146      3.56073      3.56073         0.000992      0.000450      0.000450
      7.12146      5.34110      5.34110         0.000137     -0.000724     -0.000724
      7.12146      7.12146      7.12146        -0.000863      0.000629      0.000629
 -----------------------------------------------------------------------------------
    total drift:                                0.000001     -0.001003     -0.001004
```

## Frequencies at the wave vectors that the supercell holds, in THz

(0.000, −0.333, 0.000): 3.17 3.17 7.04

(0.333, −0.333, 0.000): 4.61 6.66 6.73

(−0.333, −0.333, 0.000): 4.79 4.79 6.98
